# The study of a defect for S7: PoGeO3

Its other runs
| Program | Run | Functional | Cutoff or basis | Atoms | k-mesh | Charge | Energy (eV) | Levels round the gap (eV) |
| --- | --- | --- | --- | --- | --- | --- | --- | --- |
| VASP | supercell | pbesol | 300 eV | 80 | one point |  | −484.41178 | 5.541 5.653 6.518 7.122 |
| VASP | supercell | pbesol | 300 eV | 81 | one point | +4 | −512.35207 | 5.862 6.053 6.873 7.029 |
| VASP | supercell | pbesol | 300 eV | 81 | one point | +4 | −512.38433 | 5.798 6.127 6.841 7.267 |
| VASP | supercell | pbesol | 300 eV | 81 | one point | +4 | −512.38859 | 5.798 6.114 6.839 7.282 |
| VASP | supercell | pbesol | 300 eV | 81 | one point | +4 | −510.01918 | 5.809 6.249 6.894 7.236 |
| VASP | supercell | pbesol | 300 eV | 81 | one point | +4 | −512.33749 | 5.858 6.052 6.868 7.042 |
| VASP | supercell | pbesol | 300 eV | 81 | one point | +2 | −499.02525 | 5.999 6.490 6.922 7.319 |
| VASP | supercell | pbesol | 300 eV | 81 | one point | +2 | −499.06500 | 5.921 6.544 6.838 7.324 |
| VASP | supercell | pbesol | 300 eV | 81 | one point | +2 | −498.78243 | 6.066 6.773 7.170 7.436 |
| VASP | supercell | pbesol | 300 eV | 81 | one point | +2 | −496.88212 | 5.922 6.319 7.032 7.323 |
| VASP | supercell | pbesol | 300 eV | 81 | one point | +2 | −498.78021 | 6.076 6.778 7.196 7.454 |
| VASP | supercell | pbesol | 300 eV | 81 | one point | +3 | −505.58635 | 6.086 6.778 7.212 7.464; 5.801 6.105 6.840 7.253 |
| VASP | supercell | pbesol | 300 eV | 81 | one point | +3 | −505.66633 | 5.888 6.498 6.835 7.364; 5.828 5.930 6.674 6.860 |
| VASP | supercell | r2scan+rvv10 | 420 eV | 80 | one point |  | −1551.14921 | 5.072 5.226 6.302 6.901 |
| VASP | supercell | r2scan+rvv10 | 420 eV | 81 | one point | +4 | −1632.98812 | 5.356 5.746 6.685 7.083 |
| VASP | supercell | r2scan+rvv10 | 420 eV | 81 | one point | +2 | −1620.40793 | 5.516 6.185 6.683 7.127 |
| VASP | supercell | r2scan+rvv10 | 420 eV | 81 | one point | +3 | −1626.70833 | 5.467 6.088 6.672 7.158; 5.433 5.535 6.497 6.709 |
| VASP | supercell | pbesol | 300 eV | 80 | one point |  | −484.41000 | 5.542 5.654 6.517 7.124 |
